# Powder patterns and thermal motion: K6Rb6Tl6Hg7Au7F32, polymorph S73

DFT here is VASP in r²SCAN+rVV10.

The nominal charges in K6Rb6Tl6Hg7Au7F32 are K +1, Rb +1, Tl +1, Hg +1, Au +1 and F -1.

Conventional cell of polymorph S73 at 300 K, from DFT's static cell and the learned potential's expansion by zero-point and thermal motion together
| Space group | a (Å) | b | c | α (°) | β | γ |
| --- | --- | --- | --- | --- | --- | --- |
| P1 | 6.927 | 11.328 | 17.209 | 71.4 | 79.6 | 83.9 |

Its highest X-ray peaks from 2θ = 3.1° to 70°, simulated for a wavelength of 1.5406 Å and lines 0.12° wide, each given by the reflection that adds the most at its top, and how far the learned potential's own cell would shift that
| h k l | d (Å) | 2θ (°) | Peak's height (highest = 100) | Shift in 2θ (°) |
| --- | --- | --- | --- | --- |
| 0 0 1 | 16.110 | 5.48 | 100 | 0.04 |
| 0 1 0 | 10.721 | 8.24 | 20 | 0.02 |
| 0 1 1 | 10.541 | 8.38 | 12 | 0.02 |
| 0 0 2 | 8.055 | 10.97 | 11 | 0.08 |
| 0 1 −1 | 7.880 | 11.22 | 6 | 0.05 |
| 2 0 3 | 3.100 | 28.77 | 6 | −0.01 |

Mean square displacements in S73 at 300 K, in the learned potential (Å²)
| F | K | Rb | Au | Hg | Tl |
| --- | --- | --- | --- | --- | --- |
| 0.0280 | 0.0289 | 0.0275 | 0.0154 | 0.0188 | 0.0176 |

Limits and warnings
Texture, absorption, anomalous scattering and diffuse scattering are left out.
Neutrons are strongly absorbed by natural Hg, and that absorption is left out.
In S73 46% of the rms force at 300 K isn't harmonic, so its values at that temperature and above are rough.
No separate long-range electric term is added to the phonons, so the splitting of longitudinal from transverse optical modes is missing at Γ and rough near it.
